# A search for the first reaction for F2-14: K8MnZn2Co2Cu2PtF24

Its self-consistent runs, the preliminary ones and those for corrections included. Energies and band edges depend on the program, functional, cutoff and k-points. Identical rows are listed once. VASP's pressures are less well converged than its energies
| Program | Functional | Cutoff (eV) | Cell | Å³/atom | k-points | Energy (eV) | Pressure (GPa) | Largest force (eV/Å) |
| --- | --- | --- | --- | --- | --- | --- | --- | --- |
| VASP | r2scan+rvv10 (spin) | 500 | K1Co1F3 | 13.151 | 10 | −43.27679 |  | 0.0000 |
| VASP | r2scan+rvv10 (spin) | 600 | K1Co1F3 | 12.966 | 10 | −43.31580 | 0.110 | 0.0000 |
| VASP | r2scan+rvv10 | 500 | K1Co1F3 | 12.966 | 19 | −42.18519 |  | 0.0000 |
| VASP | r2scan+rvv10 (spin) | 500 | K1Co1F3 | 12.966 | 19 | −43.28697 |  | 0.0000 |
| VASP | r2scan+rvv10 (spin) | 500 | K2Co2F6 | 12.966 | 11 | −86.41227 |  | 0.0000 |
| VASP | r2scan+rvv10 (spin) | 500 | K2Co2F6 | 12.966 | 24 | −86.58220 |  | 0.0000 |
| VASP | r2scan+rvv10 (spin) | 500 | K2Co2F6 | 12.966 | 24 | −87.21712 |  | 0.0000 |
| VASP | r2scan+rvv10 (spin) | 500 | K1Co1F3 | 12.964 | 24 | −43.54445 |  | 0.0000 |
| VASP | r2scan+rvv10 (spin) | 500 | K1Co1F3 | 12.966 | 14 | −43.29051 |  | 0.0000 |
| VASP | r2scan+rvv10 (spin) | 500 | K1Co1F3 | 12.964 | 24 | −43.33271 |  | 0.0000 |
| VASP | r2scan+rvv10 (spin) | 500 | K1Co1F3 | 12.964 | 23 | −43.28377 |  | 0.0000 |
| VASP | r2scan+rvv10 (spin) | 500 | K1Co1F3 | 12.964 | 23 | −43.34355 |  | 0.0000 |
| VASP | r2scan+rvv10 (spin) | 500 | K2Co2F6 | 12.964 | 13 | −87.30738 |  | 0.0000 |
| VASP | r2scan+rvv10 (spin) | 500 | K2Co2F6 | 12.964 | 13 | −86.59928 |  | 0.0000 |
| VASP | r2scan+rvv10 (spin) | 500 | K2Co2F6 | 12.964 | 13 | −87.53205 |  | 0.0000 |
| VASP | r2scan+rvv10 (spin) | 500 | K2Co2F6 | 12.964 | 13 | −86.62664 |  | 0.0000 |
| VASP | r2scan+rvv10 (spin) | 600 | K2Co2F6 | 12.964 | 28 | −87.57462 | 1.013 | 0.0000 |
| VASP | r2scan+rvv10 (spin) | 500 | K2Co2F6 | 12.964 | 13 | −87.53088 |  | 0.0000 |
| VASP | r2scan+rvv10 (spin) | 500 | K2Co2F6 | 12.964 | 24 | −87.40483 |  | 0.0000 |
| VASP | r2scan+rvv10 (spin) | 500 | K2Co2F6 | 12.964 | 28 | −87.46704 |  | 0.0000 |
| VASP | r2scan+rvv10 (spin) | 500 | K2Cu2F6 | 12.966 | 12 | −78.43372 |  | 0.1520 |
| VASP | r2scan+rvv10 (spin) | 600 | K2Cu2F6 | 12.977 | 12 | −78.40214 | −0.132 | 0.0079 |
| VASP | r2scan+rvv10 (spin) | 600 | K2Cu2F6 | 12.977 | 30 | −78.40343 | −0.019 | 0.0000 |
| VASP | r2scan+rvv10 | 500 | K2Cu2F6 | 12.977 | 18 | −77.98947 |  | 0.1957 |
| VASP | r2scan+rvv10 (spin) | 500 | K2Cu2F6 | 12.977 | 18 | −78.43972 |  | 0.0133 |
| VASP | r2scan+rvv10 (spin) | 500 | K2Cu2F6 | 12.977 | 18 | −78.45923 |  | 0.1911 |
| VASP | r2scan+rvv10 (spin) | 500 | K4Cu4F12 | 12.977 | 15 | −157.07018 |  | 0.0465 |
| VASP | r2scan+rvv10 (spin) | 500 | K2Cu2F6 | 12.977 | 21 | −78.44378 |  | 0.0177 |
| VASP | r2scan+rvv10 (spin) | 500 | K4Cu4F12 | 12.977 | 15 | −156.87811 |  | 0.0592 |
| VASP | r2scan+rvv10 (spin) | 600 | K4Cu4F12 | 12.977 | 16 | −156.98775 | −0.359 | 0.0677 |
| VASP | r2scan+rvv10 (spin) | 500 | K4Mn2F12 | 14.195 | 8 | −153.24599 |  | 0.1020 |
| VASP | r2scan+rvv10 (spin) | 600 | K4Mn2F12 | 13.755 | 6 | −153.27746 | 0.090 | 0.0036 |
| VASP | r2scan+rvv10 | 500 | K4Mn2F12 | 13.755 | 8 | −147.13500 |  | 0.0777 |
| VASP | r2scan+rvv10 (spin) | 500 | K4Mn2F12 | 13.755 | 8 | −153.26899 |  | 0.0191 |
| VASP | r2scan+rvv10 (spin) | 500 | K4Mn2F12 | 13.755 | 8 | −153.26845 |  | 0.0199 |
| VASP | r2scan+rvv10 (spin) | 500 | K8Mn4F24 | 13.755 | 10 | −306.55603 |  | 0.0186 |
| VASP | r2scan+rvv10 (spin) | 600 | K4Mn2F12 | 13.755 | 18 | −153.27804 | 0.128 | 0.0040 |
| VASP | r2scan+rvv10 (spin) | 500 | K1Zn1F3 | 13.207 | 10 | −39.43371 |  | 0.0000 |
| VASP | r2scan+rvv10 | 600 | K1Zn1F3 | 13.108 | 8 | −39.42547 | −0.063 | 0.0000 |
| VASP | r2scan+rvv10 | 600 | K1Zn1F3 | 13.108 | 28 | −39.42582 | −0.052 | 0.0000 |
| VASP | r2scan+rvv10 (spin) | 500 | Pt2O4 | 10.740 | 20 | −129.20267 |  | 0.1480 |
| VASP | r2scan+rvv10 | 600 | Pt2O4 | 10.629 | 20 | −129.21823 | 0.181 | 0.0192 |
| VASP | r2scan+rvv10 | 600 | Pt2O4 | 10.629 | 84 | −129.21918 | 0.134 | 0.0198 |
| VASP | r2scan+rvv10 | 600 | Pt2O4 | 10.629 | 63 | −129.21937 | 0.137 | 0.0199 |
| VASP | r2scan+rvv10 (spin) | 500 | K4Co3F12 | 13.107 | 5 | −157.10221 |  | 1.3893 |
| VASP | r2scan+rvv10 (spin) | 600 | K4Co3F12 | 13.300 | 8 | −158.11682 | −0.018 | 0.0161 |
| VASP | r2scan+rvv10 | 500 | K4Co3F12 | 13.300 | 10 | −155.74946 |  | 1.0799 |
| VASP | r2scan+rvv10 (spin) | 500 | K4Co3F12 | 13.300 | 10 | −157.82002 |  | 0.2201 |
| VASP | r2scan+rvv10 (spin) | 500 | K4Co3F12 | 13.300 | 10 | −157.86551 |  | 0.0968 |
| VASP | r2scan+rvv10 (spin) | 500 | K8Co6F24 | 13.300 | 8 | −315.63973 |  | 0.1764 |
| VASP | r2scan+rvv10 (spin) | 500 | K4Co3F12 | 13.300 | 16 | −157.82242 |  | 0.2276 |
| VASP | r2scan+rvv10 (spin) | 500 | K8Co6F24 | 13.300 | 13 | −317.02503 |  | 0.7362 |
| VASP | r2scan+rvv10 (spin) | 500 | K4Co3F12 | 13.298 | 14 | −158.25582 |  | 0.6250 |
| VASP | r2scan+rvv10 (spin) | 500 | K4Co3F12 | 13.300 | 8 | −157.80833 |  | 0.2154 |
| VASP | r2scan+rvv10 (spin) | 500 | K4Co3F12 | 13.298 | 14 | −158.36284 |  | 0.5762 |
| VASP | r2scan+rvv10 (spin) | 500 | K4Co3F12 | 13.298 | 14 | −158.42316 |  | 0.7279 |
| VASP | r2scan+rvv10 (spin) | 500 | K4Co3F12 | 13.298 | 14 | −158.46878 |  | 0.6264 |
| VASP | r2scan+rvv10 (spin) | 600 | K8Co6F24 | 13.264 | 6 | −317.49256 | −0.002 | 0.0109 |
| VASP | r2scan+rvv10 (spin) | 600 | K8Co6F24 | 13.264 | 18 | −315.74930 | −0.291 | 0.5221 |
| VASP | r2scan+rvv10 (spin) | 600 | K8Co6F24 | 13.264 | 33 | −317.49327 | −0.073 | 0.0093 |
| VASP | r2scan+rvv10 (spin) | 500 | Co1Pt1O2 | 10.265 | 16 | −80.97180 |  | 0.0173 |
| VASP | r2scan+rvv10 | 600 | Co1Pt1O2 | 10.140 | 35 | −80.98490 | 0.049 | 0.0037 |
| VASP | r2scan+rvv10 (spin) | 500 | Co1Pt1O2 | 10.140 | 49 | −80.92035 |  | 0.0148 |
| VASP | r2scan+rvv10 | 500 | Co1Pt1O2 | 10.140 | 49 | −80.92032 |  | 0.0162 |
| VASP | r2scan+rvv10 (spin) | 500 | Co1Pt1O2 | 10.140 | 49 | −80.92033 |  | 0.0141 |
| VASP | r2scan+rvv10 (spin) | 500 | Co2Pt2O4 | 10.140 | 67 | −161.84068 |  | 0.0150 |
| VASP | r2scan+rvv10 (spin) | 500 | Co1Pt1O2 | 11.572 | 42 | −79.69190 |  | 1.7665 |
| VASP | r2scan+rvv10 (spin) | 500 | Co1Pt1O2 | 11.572 | 42 | −79.69191 |  | 1.7667 |
| VASP | r2scan+rvv10 (spin) | 500 | Co2Pt2O4 | 11.572 | 64 | −159.90747 |  | 1.2366 |
| VASP | r2scan+rvv10 (spin) | 500 | Co1Pt1O2 | 11.572 | 48 | −79.72161 |  | 1.7852 |
| VASP | r2scan+rvv10 (spin) | 600 | Co2Pt2O4 | 10.155 | 30 | −161.97537 | −0.142 | 0.0229 |
| VASP | r2scan+rvv10 (spin) | 600 | Co2Pt2O4 | 10.156 | 30 | −161.97567 | 0.150 | 0.0057 |
| VASP | r2scan+rvv10 (spin) | 600 | Co1Pt1O2 | 10.756 | 28 | −79.95847 | −0.225 | 0.0080 |
| VASP | r2scan+rvv10 | 600 | Co1Pt1O2 | 10.140 | 319 | −80.99292 | 0.163 | 0.0304 |
| VASP | r2scan+rvv10 (spin) | 600 | Co1Pt1O2 | 10.756 | 256 | −80.01153 | −0.800 | 0.0578 |
| VASP | r2scan+rvv10 (spin) | 500 | K4Co2F10 | 13.997 | 12 | −131.46021 |  | 1.6686 |
| VASP | r2scan+rvv10 (spin) | 600 | K4Co2F10 | 14.296 | 12 | −132.12936 | −0.029 | 0.0236 |
| VASP | r2scan+rvv10 | 500 | K4Co2F10 | 14.296 | 9 | −131.04047 |  | 1.4350 |
| VASP | r2scan+rvv10 (spin) | 500 | K4Co2F10 | 14.296 | 9 | −132.07393 |  | 0.0191 |
| VASP | r2scan+rvv10 (spin) | 500 | K4Co2F10 | 14.296 | 9 | −132.19334 |  | 0.1253 |
| VASP | r2scan+rvv10 (spin) | 500 | K8Co4F20 | 14.296 | 6 | −264.16290 |  | 0.0220 |
| VASP | r2scan+rvv10 (spin) | 500 | K8Co4F20 | 14.296 | 6 | −264.40117 |  | 0.1444 |
| VASP | r2scan+rvv10 | 600 | K4Co2F10 | 13.627 | 7 | −131.85979 | −0.035 | 0.0065 |
| VASP | r2scan+rvv10 | 600 | K4Co2F10 | 13.627 | 36 | −131.85920 | −0.100 | 0.0073 |
| VASP | r2scan+rvv10 (spin) | 600 | K4Co2F10 | 14.296 | 36 | −132.24899 | −0.300 | 0.1167 |
| VASP | r2scan+rvv10 (spin) | 600 | K4Co2F10 | 14.296 | 36 | −132.12952 | −0.074 | 0.0214 |
| VASP | r2scan+rvv10 (spin) | 500 | K2Co2F8 | 14.068 | 12 | −96.30228 |  | 0.8856 |
| VASP | r2scan+rvv10 (spin) | 600 | K2Co2F8 | 14.426 | 17 | −97.18456 | 0.071 | 0.0085 |
| VASP | r2scan+rvv10 (spin) | 600 | K2Co2F8 | 14.426 | 35 | −97.18533 | −0.035 | 0.0089 |
| VASP | r2scan+rvv10 | 500 | K2Co2F8 | 14.426 | 17 | −95.50206 |  | 0.4569 |
| VASP | r2scan+rvv10 (spin) | 500 | K2Co2F8 | 14.426 | 17 | −97.13289 |  | 0.0419 |
| VASP | r2scan+rvv10 (spin) | 500 | K2Co2F8 | 14.426 | 17 | −97.26294 |  | 0.0895 |
| VASP | r2scan+rvv10 (spin) | 500 | K4Co4F16 | 14.426 | 11 | −194.58042 |  | 0.0484 |
| VASP | r2scan+rvv10 (spin) | 500 | K4Co4F16 | 14.426 | 11 | −194.83297 |  | 0.0902 |
| VASP | r2scan+rvv10 (spin) | 500 | K4Co4F16 | 14.426 | 12 | −194.50129 |  | 0.1019 |
| VASP | r2scan+rvv10 (spin) | 500 | K4Co4F16 | 14.426 | 11 | −194.67358 |  | 0.0992 |
| VASP | r2scan+rvv10 (spin) | 600 | K4Co4F16 | 14.426 | 22 | −194.94014 | −0.696 | 0.0972 |
| VASP | r2scan+rvv10 (spin) | 500 | K2Cu2F6 | 12.919 | 12 | −78.43116 |  | 0.1757 |
| VASP | r2scan+rvv10 (spin) | 600 | K2Cu2F6 | 12.954 | 12 | −78.40116 | −0.073 | 0.0184 |
| VASP | r2scan+rvv10 (spin) | 600 | K2Cu2F6 | 12.954 | 33 | −78.40065 | 0.087 | 0.0214 |
| VASP | r2scan+rvv10 | 500 | K2Cu2F6 | 12.954 | 15 | −77.98191 |  | 0.2323 |
| VASP | r2scan+rvv10 (spin) | 500 | K2Cu2F6 | 12.954 | 15 | −78.43972 |  | 0.0066 |
| VASP | r2scan+rvv10 (spin) | 500 | K2Cu2F6 | 12.954 | 15 | −78.41065 |  | 0.0853 |
| VASP | r2scan+rvv10 (spin) | 500 | K4Cu4F12 | 12.954 | 9 | −157.06670 |  | 0.0416 |
| VASP | r2scan+rvv10 (spin) | 500 | K4Cu4F12 | 12.954 | 9 | −156.96076 |  | 0.1629 |
| VASP | r2scan+rvv10 (spin) | 500 | K4Cu4F12 | 12.954 | 11 | −156.99395 |  | 0.1782 |
| VASP | r2scan+rvv10 (spin) | 500 | K2Cu2F6 | 12.954 | 16 | −78.43826 |  | 0.0027 |
| VASP | r2scan+rvv10 (spin) | 600 | K4Cu4F12 | 12.954 | 16 | −156.98370 | −0.227 | 0.0655 |
| VASP | r2scan+rvv10 (spin) | 500 | K2Zn2F6 | 13.217 | 13 | −78.87913 |  | 0.0115 |
| VASP | r2scan+rvv10 | 600 | K2Zn2F6 | 13.086 | 8 | −78.85438 | 0.080 | 0.0015 |
| VASP | r2scan+rvv10 | 600 | K2Zn2F6 | 13.086 | 33 | −78.85468 | 0.075 | 0.0014 |
